# Adsorption by DFT for Fr: Fr5Hg

Its self-consistent runs, the preliminary ones and those for corrections included. Energies and band edges depend on the cutoff and k-points, and different programs and functionals share no zero. A gap that is reported also takes in k-points off these meshes
| Program | Functional | Cutoff (eV) | Cell | Å³/atom | k-points | Energy (eV) | Band edges on its mesh (eV) | Pressure (GPa) | Largest force (eV/Å) |
| --- | --- | --- | --- | --- | --- | --- | --- | --- | --- |
| Our DFT code | r2scan+rvv10 | 500 | Fr1 | 112.822 | 10 | −14720.75969 |  | −0.005 | 0.0000 |
| Our DFT code | r2scan+rvv10 | 500 | Fr1 | 112.822 | 47 | −14720.74885 |  | 0.002 | 0.0000 |
| Our DFT code | r2scan+rvv10 | 500 | Fr1 | 112.822 | 84 | −14720.75480 |  | −0.001 | 0.0000 |
| Our DFT code | r2scan+rvv10 | 500 | Fr3 | 221.106 | 16 | −44161.97223 |  | −0.007 | 0.0059 |
| Our DFT code | r2scan+rvv10 | 500 | Fr3H1 | 165.830 | 7 | −44177.87961 |  | −0.159 | 0.1350 |
| Our DFT code | r2scan+rvv10 | 500 | Fr3H1 | 165.830 | 10 | −44177.75642 |  | −0.161 | 0.0957 |
| Our DFT code | r2scan+rvv10 | 500 | Fr3H1 | 165.830 | 7 | −44177.76204 |  | −0.118 | 0.1955 |
| Our DFT code | r2scan+rvv10 | 500 | Fr3H1 | 165.830 | 10 | −44177.75682 |  | −0.162 | 0.0968 |
| Our DFT code | r2scan+rvv10 | 500 | Fr3H1 | 165.830 | 9 | −44177.99501 |  | −0.108 | 0.0080 |
| Our DFT code | r2scan+rvv10 | 500 | Fr3H1 | 165.830 | 9 | −44177.88132 |  | −0.079 | 0.0068 |
| Our DFT code | r2scan+rvv10 | 500 | Fr3H1 | 165.830 | 13 | −44177.99144 |  | −0.104 | 0.0342 |
| Our DFT code | r2scan+rvv10 | 500 | Fr3H1 | 165.830 | 21 | −44177.96486 |  | −0.104 | 0.0135 |
| Our DFT code | r2scan+rvv10 | 500 | Fr3 | 221.106 | 21 | −44161.96183 |  | −0.005 | 0.0128 |
| Our DFT code | r2scan+rvv10 | 500 | Fr3 | 221.106 | 9 | −44161.96683 |  | −0.016 | 0.0144 |
| Our DFT code | r2scan+rvv10 | 500 | Fr3 | 221.106 | 9 | −44161.96623 |  | −0.009 | 0.0129 |
| Our DFT code | r2scan+rvv10 | 500 | H2 | 975.000 | 1 | −31.80139 | −10.7587 0.1264 | 0.000 | 0.0089 |
